# A search for the first reaction for S1: Cs2SrRhCl7

Its self-consistent runs, the preliminary ones and those for corrections included. Energies and band edges depend on the cutoff and k-points, and different programs and functionals share no zero
| Program | Functional | Cutoff (eV) | Cell | Å³/atom | k-points | Energy (eV) | Pressure (GPa) | Largest force (eV/Å) |
| --- | --- | --- | --- | --- | --- | --- | --- | --- |
| VASP | r2scan+rvv10 (spin) | 500 | Cs6Rh4Cl18 | 29.242 | 3 | −397.19080 |  | 0.3957 |
| VASP | r2scan+rvv10 | 600 | Cs6Rh4Cl18 | 27.914 | 3 | −397.41655 | 0.009 | 0.0107 |
| VASP | r2scan+rvv10 | 600 | Cs6Rh4Cl18 | 27.914 | 10 | −397.41711 | 0.053 | 0.0110 |
| VASP | r2scan+rvv10 (spin) | 500 | Sr8Cs4Cl20 | 29.747 | 5 | −465.35392 |  | 0.0414 |
| VASP | r2scan+rvv10 | 600 | Sr8Cs4Cl20 | 28.901 | 3 | −465.44732 | 0.005 | 0.0069 |
| VASP | r2scan+rvv10 | 600 | Sr8Cs4Cl20 | 28.901 | 11 | −465.45145 | 0.061 | 0.0065 |
| VASP | r2scan+rvv10 (spin) | 500 | Cs1Cl1 | 35.569 | 10 | −36.63192 |  | 0.0000 |
| VASP | r2scan+rvv10 | 600 | Cs1Cl1 | 34.076 | 8 | −36.64031 | 0.041 | 0.0000 |
| VASP | r2scan+rvv10 | 600 | Cs1Cl1 | 34.076 | 20 | −36.64027 | 0.075 | 0.0000 |
| VASP | r2scan+rvv10 (spin) | 500 | Cs4Al4Cl16 | 32.960 | 5 | −274.53605 |  | 0.0445 |
| VASP | r2scan+rvv10 | 600 | Cs4Al4Cl16 | 30.907 | 5 | −274.67175 | 0.007 | 0.0298 |
| VASP | r2scan+rvv10 | 600 | Cs4Al4Cl16 | 30.907 | 12 | −274.67180 | 0.062 | 0.0293 |
| VASP | r2scan+rvv10 (spin) | 500 | Cs12Rh4Cl24 | 32.303 | 4 | −616.91311 |  | 0.0448 |
| VASP | r2scan+rvv10 | 600 | Cs12Rh4Cl24 | 31.208 | 3 | −617.08239 | 0.018 | 0.0074 |
| VASP | r2scan+rvv10 | 600 | Cs12Rh4Cl24 | 31.208 | 10 | −617.08356 | 0.064 | 0.0071 |
